# A search under pressure: Sr5Ge2Cl2

DFT here is VASP in r²SCAN+rVV10.

S31 at 15 GPa, as DFT relaxed it:
P212121; a 8.371, b 8.485, c 11.741, α 90.0, β 90.0, γ 90.0
Sr 4a 0.395 0.787 0.659
Sr 4a 0.026 0.941 0.582
Sr 4a 0.639 0.421 0.131
Sr 4a 0.220 0.436 0.711
Sr 4a 0.869 0.808 0.040
Ge 4a 0.584 0.755 0.195
Ge 4a 0.317 0.355 0.977
Cl 4a 0.681 0.619 0.877
Cl 4a 0.464 0.975 0.850
Sr has 6 Ge/Cl at 2.77–3.34 Å.

VASP's OSZICAR for S31 at 15 GPa, and the stress from its OUTCAR, to which the script adds a correction for the finite basis (the Pulay stress):
       N       E                     dE             d eps       ncg     rms          rms(c)
DAV:   1    -0.585160007782E+03   -0.58516E+03   -0.12125E+01  4152   0.135E+01    0.669E+01
DAV:   2    -0.585006889549E+03    0.15312E+00   -0.77649E-01  5392   0.499E+00    0.410E+01
DAV:   3    -0.585002089401E+03    0.48001E-02   -0.76847E-01  4976   0.324E+00    0.886E+00
DAV:   4    -0.584974037807E+03    0.28052E-01   -0.20991E-01  5552   0.257E+00    0.423E+00
DAV:   5    -0.584976471015E+03   -0.24332E-02   -0.19357E-02  6056   0.430E-01    0.183E+00
DAV:   6    -0.584976136104E+03    0.33491E-03   -0.27894E-03  4944   0.151E-01    0.116E+00
DAV:   7    -0.584976046278E+03    0.89826E-04   -0.49177E-04  5048   0.881E-02    0.228E-01
DAV:   8    -0.584976044758E+03    0.15196E-05   -0.45046E-05  3056   0.181E-02
   1 F= -.58497604E+03 E0= -.58497604E+03  d E =-.150648E-25
  in kB     149.34646   150.03727   146.98616     0.00000     0.00000     0.00000
  external pressure =      148.79 kB  Pullay stress =        0.00 kB

P1 at 15 GPa, as DFT relaxed it:
Cmme; a 5.470, b 16.768, c 8.714, α 90.0, β 90.0, γ 90.0
Sr 8m 0.500 0.654 0.907
Sr 4g 0.500 0.750 0.576
Sr 8m 0.500 0.571 0.287
Ge 4g 0.500 0.750 0.221
Ge 4a 0.750 0.000 0.000
Cl 8m 0.500 0.585 0.608
Sr has 5 to 7 Ge/Cl at 2.78–3.36 Å; Ge–Ge contacts of 2.74 Å.

VASP's OSZICAR for P1 at 15 GPa, and the stress from its OUTCAR, to which the script adds a correction for the finite basis (the Pulay stress):
       N       E                     dE             d eps       ncg     rms          rms(c)
DAV:   1    -0.290851237091E+03   -0.29085E+03   -0.70514E+00 12692   0.171E+01    0.465E+01
DAV:   2    -0.290711265438E+03    0.13997E+00   -0.72184E-01 15380   0.620E+00    0.303E+01
DAV:   3    -0.290707528012E+03    0.37374E-02   -0.49025E-01 13996   0.400E+00    0.893E+00
DAV:   4    -0.290690637539E+03    0.16890E-01   -0.15062E-01 16052   0.249E+00    0.380E+00
DAV:   5    -0.290691823884E+03   -0.11863E-02   -0.96180E-03 16308   0.561E-01    0.645E-01
DAV:   6    -0.290691340597E+03    0.48329E-03   -0.21371E-03 14980   0.235E-01    0.903E-01
DAV:   7    -0.290691372801E+03   -0.32204E-04   -0.81712E-04 15012   0.104E-01    0.205E-01
DAV:   8    -0.290691377771E+03   -0.49702E-05   -0.10273E-04 14620   0.510E-02    0.710E-02
DAV:   9    -0.290691373417E+03    0.43539E-05   -0.22996E-05 11204   0.186E-02
   1 F= -.29069137E+03 E0= -.29067436E+03  d E =-.340336E-01
  in kB     149.84462   149.88269   149.87179    -0.00000     0.00000     0.00000
  external pressure =      149.87 kB  Pullay stress =        0.00 kB

S76 at 15 GPa, as DFT relaxed it:
C2/m; a 16.112, b 5.747, c 8.744, α 90.0, β 90.4, γ 90.0
Sr 4i 0.566 0.500 0.273
Sr 4i 0.839 0.500 0.892
Sr 4i 0.844 0.000 0.106
Sr 4i 0.568 0.000 0.718
Sr 4f 0.750 0.750 0.500
Ge 4i 0.750 0.500 0.199
Ge 4g 0.000 0.274 0.000
Cl 4i 0.596 0.500 0.592
Cl 4i 0.597 0.000 0.403
Sr has 6 or 7 Ge/Cl at 2.79–3.36 Å; Ge–Ge contacts of 2.60 Å.

VASP's OSZICAR for S76 at 15 GPa, and the stress from its OUTCAR, to which the script adds a correction for the finite basis (the Pulay stress):
       N       E                     dE             d eps       ncg     rms          rms(c)
DAV:   1    -0.291432701726E+03   -0.29143E+03   -0.75681E+00 13536   0.173E+01    0.429E+01
DAV:   2    -0.291226387781E+03    0.20631E+00   -0.93770E-01 15160   0.630E+00    0.287E+01
DAV:   3    -0.291224512771E+03    0.18750E-02   -0.74101E-01 14000   0.460E+00    0.877E+00
DAV:   4    -0.291197130164E+03    0.27383E-01   -0.22788E-01 16224   0.291E+00    0.418E+00
DAV:   5    -0.291198768346E+03   -0.16382E-02   -0.17120E-02 17568   0.645E-01    0.978E-01
DAV:   6    -0.291198608972E+03    0.15937E-03   -0.11492E-03 17912   0.154E-01    0.628E-01
DAV:   7    -0.291198471286E+03    0.13769E-03   -0.11132E-03 15384   0.132E-01    0.330E-01
DAV:   8    -0.291198490049E+03   -0.18763E-04   -0.18654E-04 14016   0.552E-02    0.489E-02
DAV:   9    -0.291198488699E+03    0.13500E-05   -0.13230E-05 10136   0.165E-02
   1 F= -.29119849E+03 E0= -.29118777E+03  d E =-.214470E-01
  in kB     148.82327   148.76386   148.81545     0.00000     0.00000    -0.00259
  external pressure =      148.80 kB  Pullay stress =        0.00 kB

Sr2Ge at 15 GPa, as DFT relaxed it:
Pnma; a 6.595, b 4.975, c 8.846, α 90.0, β 90.0, γ 90.0
Sr 4c 0.791 0.250 0.582
Sr 4c 0.507 0.750 0.716
Ge 4c 0.243 0.750 0.089
Sr has 4 or 5 Ge at 2.91–3.45 Å.

VASP's OSZICAR for Sr2Ge at 15 GPa, and the stress from its OUTCAR, to which the script adds a correction for the finite basis (the Pulay stress):
       N       E                     dE             d eps       ncg     rms          rms(c)
DAV:   1    -0.214230171127E+03   -0.21423E+03   -0.53731E+00  3904   0.185E+01    0.522E+01
DAV:   2    -0.214139620657E+03    0.90550E-01   -0.55330E-01  4432   0.737E+00    0.324E+01
DAV:   3    -0.214143292889E+03   -0.36722E-02   -0.25150E-01  4688   0.360E+00    0.737E+00
DAV:   4    -0.214133469899E+03    0.98230E-02   -0.77404E-02  4352   0.269E+00    0.420E+00
DAV:   5    -0.214134580270E+03   -0.11104E-02   -0.70191E-03  4840   0.755E-01    0.218E+00
DAV:   6    -0.214134063890E+03    0.51638E-03   -0.21952E-03  4648   0.283E-01    0.180E-01
DAV:   7    -0.214134060262E+03    0.36284E-05   -0.37476E-04  4136   0.155E-01    0.173E-01
DAV:   8    -0.214134065075E+03   -0.48132E-05   -0.18196E-05  3432   0.314E-02    0.923E-02
DAV:   9    -0.214134065209E+03   -0.13421E-06   -0.17522E-05  3112   0.299E-02
   1 F= -.21413407E+03 E0= -.21413407E+03  d E =-.591926E-10
  in kB     149.12710   147.98777   147.92114    -0.00000     0.00000     0.00000
  external pressure =      148.35 kB  Pullay stress =        0.00 kB

SrCl2 at 15 GPa, as DFT relaxed it:
P-62m; a 7.254, b 7.254, c 4.017, α 90.0, β 90.0, γ 120.0
Sr 2c 0.667 0.333 0.000
Sr 1b 0.000 0.000 0.500
Cl 3g 0.000 0.591 0.500
Cl 3f 0.742 0.742 0.000
Sr has 9 Cl at 2.73–2.98 Å.

VASP's OSZICAR for SrCl2 at 15 GPa, and the stress from its OUTCAR, to which the script adds a correction for the finite basis (the Pulay stress):
       N       E                     dE             d eps       ncg     rms          rms(c)
DAV:   1    -0.117662437658E+03   -0.11766E+03   -0.21678E+00  1728   0.898E+00    0.216E+01
DAV:   2    -0.117652506837E+03    0.99308E-02   -0.64101E-02  2048   0.152E+00    0.123E+01
DAV:   3    -0.117649079226E+03    0.34276E-02   -0.72546E-02  2016   0.142E+00    0.134E+00
DAV:   4    -0.117647775882E+03    0.13033E-02   -0.95957E-03  1916   0.525E-01    0.102E+00
DAV:   5    -0.117647788834E+03   -0.12953E-04   -0.63964E-04  2112   0.118E-01    0.561E-01
DAV:   6    -0.117647742404E+03    0.46430E-04   -0.23157E-04  1980   0.854E-02    0.134E-01
DAV:   7    -0.117647743789E+03   -0.13847E-05   -0.18884E-05  1992   0.217E-02
   1 F= -.11764774E+03 E0= -.11764774E+03  d E =-.183239E-30
  in kB     148.77556   148.77556   148.72842     0.00000    -0.00000     0.00000
  external pressure =      148.76 kB  Pullay stress =        0.00 kB
